# Powder patterns and thermal motion: BaEuZnBr6, polymorph S299

DFT here is VASP in r²SCAN+rVV10.

The nominal charges in BaEuZnBr6 are Ba +2, Eu +2, Zn +2 and Br -1.

Conventional cell of polymorph S299 at 300 K, from DFT's static cell and the learned potential's expansion by zero-point and thermal motion together
| Space group | a (Å) | b | c | α (°) | β | γ |
| --- | --- | --- | --- | --- | --- | --- |
| P2_12_12 | 6.964 | 7.349 | 12.028 | 90.0 | 90.0 | 90.0 |

Its highest X-ray peaks from 2θ = 3.1° to 70°, simulated for a wavelength of 1.5406 Å and lines 0.12° wide, each given by the reflection that adds the most at its top, and how far the learned potential's own cell would shift that
| h k l | d (Å) | 2θ (°) | Peak's height (highest = 100) | Shift in 2θ (°) |
| --- | --- | --- | --- | --- |
| 1 1 1 | 4.660 | 19.03 | 100 | 0.01 |
| 1 1 2 | 3.870 | 22.96 | 57 | 0.06 |
| 1 1 3 | 3.141 | 28.39 | 100 | 0.12 |
| 0 2 3 | 2.709 | 33.04 | 46 | 0.12 |
| 2 0 3 | 2.629 | 34.07 | 51 | 0.08 |
| 2 2 0 | 2.527 | 35.49 | 66 | −0.01 |

Mean square displacements in S299 at 300 K, in the learned potential (Å²)
| Zn | Br | Ba | Eu |
| --- | --- | --- | --- |
| 0.0255 | 0.0364 | 0.0213 | 0.0267 |

Limits and warnings
Texture, absorption, anomalous scattering and diffuse scattering are left out.
The neutron pattern is the nuclei's alone, with no magnetic lines.
Neutrons are strongly absorbed by natural Eu, and that absorption is left out.
With the force constants interpolated between the supercell's own wave vectors, S299 has imaginary modes down to 0.14i THz, which are left out of any sum that meets them. At q = (0, 1/8, 0) in the conventional cell's reciprocal axes, interpolation gives 0.14i THz, and a supercell that holds that wave vector gives 0.12 THz. So that mode is an artefact of the interpolation.
In S299 44% of the rms force at 600 K isn't harmonic, so its values at that temperature and above are rough.
No separate long-range electric term is added to the phonons, so the splitting of longitudinal from transverse optical modes is missing at Γ and rough near it.
